# A search for the first reaction for S69: Be2VBr8

Its self-consistent runs, the preliminary ones and those for corrections included. Energies and band edges depend on the cutoff and k-points, and different programs and functionals share no zero
| Program | Functional | Cutoff (eV) | Cell | Å³/atom | k-points | Energy (eV) | Pressure (GPa) | Largest force (eV/Å) |
| --- | --- | --- | --- | --- | --- | --- | --- | --- |
| VASP | r2scan+rvv10 (spin) | 500 | Be2Br4 | 28.500 | 11 | −67.76746 |  | 0.0658 |
| VASP | r2scan+rvv10 | 600 | Be2Br4 | 26.728 | 6 | −67.77879 | −0.026 | 0.0016 |
| VASP | r2scan+rvv10 | 600 | Be2Br4 | 26.728 | 30 | −67.79640 | −0.082 | 0.0155 |
| VASP | r2scan+rvv10 (spin) | 500 | V2Br6 | 29.752 | 5 | −119.15554 |  | 0.1974 |
| VASP | r2scan+rvv10 (spin) | 600 | V2Br6 | 27.795 | 5 | −119.16826 | −0.021 | 0.0040 |
| VASP | r2scan+rvv10 (spin) | 600 | V2Br6 | 27.795 | 24 | −119.03781 | −0.106 | 0.2297 |
| VASP | r2scan+rvv10 | 500 | V2Br6 | 27.795 | 14 | −116.55772 |  | 0.1797 |
| VASP | r2scan+rvv10 (spin) | 500 | V2Br6 | 27.795 | 14 | −119.00488 |  | 0.2319 |
| VASP | r2scan+rvv10 (spin) | 500 | V2Br6 | 27.795 | 14 | −118.85414 |  | 0.1923 |
| VASP | r2scan+rvv10 (spin) | 500 | V4Br12 | 27.795 | 8 | −237.96611 |  | 0.2260 |
| VASP | r2scan+rvv10 (spin) | 500 | V4Br12 | 27.795 | 8 | −237.71246 |  | 0.1921 |
| VASP | r2scan+rvv10 (spin) | 500 | V4Br12 | 27.795 | 20 | −238.54354 |  | 0.3694 |
| VASP | r2scan+rvv10 (spin) | 500 | V4Br12 | 27.795 | 20 | −238.08506 |  | 0.2170 |
| VASP | r2scan+rvv10 (spin) | 600 | V4Br12 | 27.405 | 10 | −238.75613 | −0.022 | 0.0035 |
| VASP | r2scan+rvv10 (spin) | 600 | V4Br12 | 27.405 | 26 | −238.75949 | 0.015 | 0.0049 |
| VASP | r2scan+rvv10 (spin) | 500 | V1Br4 | 30.481 | 14 | −72.63949 |  | 0.0452 |
| VASP | r2scan+rvv10 (spin) | 600 | V1Br4 | 27.547 | 14 | −72.73721 | 0.029 | 0.0104 |
| VASP | r2scan+rvv10 (spin) | 600 | V1Br4 | 27.614 | 14 | −72.73727 | −0.002 | 0.0013 |
| VASP | r2scan+rvv10 (spin) | 600 | V1Br4 | 27.614 | 64 | −72.73831 | 0.024 | 0.0016 |
| VASP | r2scan+rvv10 | 500 | V1Br4 | 27.614 | 21 | −72.11377 |  | 0.0756 |
| VASP | r2scan+rvv10 (spin) | 500 | V1Br4 | 27.614 | 21 | −72.72122 |  | 0.0040 |
| VASP | r2scan+rvv10 (spin) | 500 | V2Br8 | 27.614 | 14 | −145.42291 |  | 0.0527 |
| VASP | r2scan+rvv10 (spin) | 500 | V1Br4 | 27.614 | 25 | −72.72122 |  | 0.0051 |
| VASP | r2scan+rvv10 (spin) | 500 | V2Br8 | 27.614 | 12 | −145.43766 |  | 0.0090 |
| VASP | r2scan+rvv10 (spin) | 500 | V2Br8 | 27.614 | 14 | −145.42042 |  | 0.0480 |
| VASP | r2scan+rvv10 (spin) | 500 | V1Br4 | 27.614 | 26 | −72.72115 |  | 0.0061 |
| VASP | r2scan+rvv10 (spin) | 500 | V2Br8 | 27.614 | 15 | −145.44093 |  | 0.0054 |
| VASP | r2scan+rvv10 (spin) | 600 | V1Br4 | 27.614 | 46 | −72.73826 | 0.022 | 0.0016 |
| VASP | r2scan+rvv10 (spin) | 500 | V1Br4 | 30.481 | 30 | −72.64043 |  | 0.0454 |
| VASP | r2scan+rvv10 (spin) | 500 | V2Br8 | 30.481 | 18 | −145.29138 |  | 0.0532 |
| VASP | r2scan+rvv10 (spin) | 500 | V1Br4 | 30.481 | 35 | −72.64045 |  | 0.0459 |
| VASP | r2scan+rvv10 (spin) | 500 | Si10O16 | 19.037 | 7 | −242.55733 |  | 0.3786 |
| VASP | r2scan+rvv10 | 600 | Si10O16 | 17.387 | 6 | −242.94501 | 0.229 | 0.4347 |
| VASP | r2scan+rvv10 | 600 | Si10O16 | 17.170 | 7 | −242.96253 | −0.015 | 0.0350 |
| VASP | r2scan+rvv10 | 600 | Si10O16 | 17.170 | 26 | −242.96273 | −0.004 | 0.0345 |
| VASP | r2scan+rvv10 (spin) | 500 | Si12O26 | 24.976 | 4 | −353.94019 |  | 2.5350 |
| VASP | r2scan+rvv10 (spin) | 600 | Si12O26 | 21.115 | 4 | −354.52038 | 0.031 | 0.0330 |
| VASP | r2scan+rvv10 (spin) | 600 | Si12O26 | 21.030 | 4 | −354.51904 | 0.029 | 0.0258 |
| VASP | r2scan+rvv10 | 500 | Si12O26 | 21.030 | 4 | −350.92782 |  | 1.7678 |
| VASP | r2scan+rvv10 (spin) | 500 | Si12O26 | 21.030 | 4 | −354.54700 |  | 0.0264 |
| VASP | r2scan+rvv10 (spin) | 500 | Si12O26 | 21.030 | 4 | −354.54173 |  | 0.0403 |
| VASP | r2scan+rvv10 (spin) | 500 | Si12O26 | 21.030 | 4 | −354.54275 |  | 0.0317 |
| VASP | r2scan+rvv10 (spin) | 500 | Si12O26 | 21.030 | 4 | −354.54419 |  | 0.0327 |
| VASP | r2scan+rvv10 (spin) | 600 | Si12O26 | 21.030 | 13 | −354.51916 | 0.018 | 0.0254 |
| VASP | r2scan+rvv10 (spin) | 500 | Si12O26 | 24.976 | 7 | −353.94163 |  | 2.5230 |
| VASP | r2scan+rvv10 (spin) | 500 | Si12O26 | 24.976 | 7 | −353.94156 |  | 2.5224 |
| VASP | r2scan+rvv10 (spin) | 500 | Si12O26 | 24.976 | 7 | −353.94236 |  | 2.5099 |
| VASP | r2scan+rvv10 (spin) | 500 | Si12O26 | 24.976 | 7 | −353.94192 |  | 2.5092 |
| VASP | r2scan+rvv10 (spin) | 600 | Si12O26 | 21.181 | 4 | −354.51575 | −0.057 | 0.0251 |
| VASP | r2scan+rvv10 (spin) | 600 | Si12O26 | 20.988 | 4 | −354.51556 | 0.027 | 0.0111 |
| VASP | r2scan+rvv10 (spin) | 500 | Si3O6 | 12.652 | 13 | −88.07432 |  | 0.0494 |
| VASP | r2scan+rvv10 | 600 | Si3O6 | 12.206 | 7 | −88.09408 | −0.076 | 0.0245 |
| VASP | r2scan+rvv10 | 600 | Si3O6 | 12.206 | 27 | −88.09413 | −0.070 | 0.0245 |
| VASP | r2scan+rvv10 (spin) | 500 | Si3O6 | 12.651 | 13 | −88.07486 |  | 0.0478 |
| VASP | r2scan+rvv10 | 600 | Si3O6 | 12.202 | 7 | −88.09402 | −0.085 | 0.0251 |
| VASP | r2scan+rvv10 | 600 | Si3O6 | 12.202 | 27 | −88.09407 | −0.088 | 0.0248 |
| VASP | r2scan+rvv10 (spin) | 500 | Si6O12 | 12.727 | 9 | −176.09849 |  | 0.1143 |
| VASP | r2scan+rvv10 | 600 | Si6O12 | 12.127 | 9 | −176.16786 | 0.058 | 0.0093 |
| VASP | r2scan+rvv10 | 600 | Si6O12 | 12.127 | 35 | −176.16774 | 0.034 | 0.0099 |
| VASP | r2scan+rvv10 (spin) | 500 | Be2O2 | 6.847 | 24 | −32.26271 |  | 0.0221 |
| VASP | r2scan+rvv10 | 600 | Be2O2 | 6.851 | 21 | −32.26701 | −0.002 | 0.0005 |
| VASP | r2scan+rvv10 | 600 | Be2O2 | 6.851 | 64 | −32.26726 | −0.002 | 0.0002 |
| VASP | r2scan+rvv10 (spin) | 500 | Si8Br32 | 37.247 | 2 | −522.96478 |  | 0.1526 |
| VASP | r2scan+rvv10 | 600 | Si8Br32 | 32.736 | 2 | −523.40841 | 0.023 | 0.0102 |
| VASP | r2scan+rvv10 | 600 | Si8Br32 | 32.736 | 4 | −523.41174 | 0.033 | 0.0108 |
| VASP | r2scan+rvv10 (spin) | 500 | Si4Br16 | 36.588 | 6 | −261.50415 |  | 0.1304 |
| VASP | r2scan+rvv10 | 600 | Si4Br16 | 33.016 | 4 | −261.66188 | −0.015 | 0.0154 |
| VASP | r2scan+rvv10 | 600 | Si4Br16 | 33.016 | 13 | −261.67101 | −0.011 | 0.0133 |
